# Searches of neighbouring compositions: TaBi6SbF40

DFT here is VASP in r²SCAN+rVV10. “The potential” is a learned interatomic potential.

TaBiSb2F20, as DFT relaxed it:
P2/m; a 4.893, b 14.035, c 9.382, α 90.0, β 99.6, γ 90.0
Ta 2l 0.500 0.291 0.500
Bi 2j 0.500 0.785 0.000
Sb 2m 0.247 0.000 0.260
Sb 2n 0.261 0.500 0.759
F 4o 0.856 0.899 0.631
F 2m 0.388 0.000 0.643
F 4o 0.624 0.906 0.876
F 2m 0.913 0.000 0.131
F 4o 0.375 0.793 0.624
F 4o 0.153 0.313 0.390
F 4o 0.841 0.399 0.131
F 2n 0.376 0.500 0.143
F 4o 0.612 0.406 0.377
F 2n 0.926 0.500 0.632
F 4o 0.348 0.299 0.134
F 4o 0.142 0.806 0.877
Ta has 6 F at 1.83–2.11 Å; Bi has 6 F at 1.96–2.20 Å; Sb has 6 F at 1.86–2.01 Å.

The relaxation of TaBiSb2F20 on the coarser k-mesh, printed by the script:
step   energy/eV  volume/Å³  force/(eV/Å)  pressure/GPa  cycles
   1  -554.07821    663.114        0.7751         3.078      10
   2  -554.10266    649.939        0.7983         3.476      15
   3  -554.36462    637.676        0.2204         0.985      13
   4  -554.35095    646.199        0.1342        -0.479      14
   5  -554.38278    644.687        0.0487        -0.313      15
   6  -554.37993    636.809        0.0435        -0.075      13
   7  -554.38595    637.303        0.0269        -0.116      11
   8  -554.34865    621.742        0.0646         0.781      14
   9  -554.38462    634.168        0.0172         0.187      14
  10  -554.38253    635.143        0.0357         0.095      14

VASP's OSZICAR for TaBiSb2F20, on the final 5×3×2 k-mesh:
       N       E                     dE             d eps       ncg     rms          rms(c)
DAV:   1    -0.555241177916E+03   -0.55524E+03   -0.90766E+00 15808   0.410E+01    0.746E+01
DAV:   2    -0.554350640377E+03    0.89054E+00   -0.21318E+00 16248   0.250E+01    0.448E+01
DAV:   3    -0.554398159535E+03   -0.47519E-01   -0.73880E-01 16256   0.131E+01    0.315E+00
DAV:   4    -0.554386582602E+03    0.11577E-01   -0.25194E-01 15000   0.745E+00    0.130E+00
DAV:   5    -0.554388407765E+03   -0.18252E-02   -0.37857E-02 16256   0.155E+00    0.122E+00
DAV:   6    -0.554389253346E+03   -0.84558E-03   -0.78469E-03 16240   0.911E-01    0.116E+00
DAV:   7    -0.554388890356E+03    0.36299E-03   -0.25490E-03 16200   0.810E-01    0.353E-01
DAV:   8    -0.554388894460E+03   -0.41034E-05   -0.76094E-04 16240   0.190E-01    0.161E-01
DAV:   9    -0.554388895383E+03   -0.92309E-06   -0.88927E-05  8024   0.960E-02
   1 F= -.55438890E+03 E0= -.55438890E+03  d E =-.787190E-48

TaBi2SbF20, as DFT relaxed it:
C2/m; a 9.444, b 14.193, c 9.805, α 90.0, β 99.8, γ 90.0
Ta 4g 0.500 0.792 0.000
Bi 4i 0.232 0.000 0.628
Bi 4h 0.500 0.787 0.500
Sb 4i 0.756 0.000 0.877
F 8j 0.621 0.906 0.940
F 8j 0.378 0.904 0.558
F 8j 0.866 0.901 0.828
F 4i 0.148 0.000 0.940
F 8j 0.385 0.185 0.829
F 8j 0.622 0.291 0.936
F 8j 0.365 0.701 0.570
F 8j 0.120 0.107 0.681
F 4i 0.630 0.000 0.709
F 4i 0.373 0.000 0.800
F 4i 0.868 0.000 0.565
F 8j 0.617 0.805 0.684
Ta has 6 F at 1.83–2.12 Å; Bi has 6 F at 1.96–2.15 Å; Sb has 6 F at 1.86–2.01 Å.

The relaxation of TaBi2SbF20 on the coarser k-mesh, printed by the script:
step   energy/eV  volume/Å³  force/(eV/Å)  pressure/GPa  cycles
   1   -613.5269     671.21        0.7699         3.265       9
   2  -613.54685    657.873        0.7922         3.722      13
   3  -613.85218    646.131        0.1563         0.539      11
   4  -613.80394    650.354        0.1381        -0.445      11
   5  -613.87496    653.421        0.0218        -0.123      12
   6  -613.87637     649.55        0.0236        -0.046      12
   7  -613.87687    647.453        0.0193         0.035      12

VASP's OSZICAR for TaBi2SbF20, on the final 3×3×3 k-mesh:
       N       E                     dE             d eps       ncg     rms          rms(c)
DAV:   1    -0.613974777152E+03   -0.61397E+03   -0.75484E+00  9408   0.286E+01    0.540E+01
DAV:   2    -0.613868154004E+03    0.10662E+00   -0.84424E-01 10224   0.103E+01    0.384E+01
DAV:   3    -0.613899719038E+03   -0.31565E-01   -0.31741E-01 10096   0.831E+00    0.966E+00
DAV:   4    -0.613875496143E+03    0.24223E-01   -0.13189E-01 10240   0.532E+00    0.106E+00
DAV:   5    -0.613877019246E+03   -0.15231E-02   -0.21812E-02 10040   0.935E-01    0.428E-01
DAV:   6    -0.613877245298E+03   -0.22605E-03   -0.27044E-03  9288   0.658E-01    0.253E-01
DAV:   7    -0.613877083962E+03    0.16134E-03   -0.42211E-04  9696   0.382E-01    0.216E-01
DAV:   8    -0.613877055421E+03    0.28541E-04   -0.29572E-04  8952   0.142E-01    0.156E-02
DAV:   9    -0.613877060339E+03   -0.49179E-05   -0.71982E-05  5616   0.571E-02
   1 F= -.61387706E+03 E0= -.61387706E+03  d E =-.473906-156

TaBiSbF15, as DFT relaxed it:
P1; a 5.522, b 7.452, c 12.662, α 102.6, β 91.9, γ 92.8
Ta 0.276 0.864 0.974
Ta 0.286 0.224 0.694
Bi 0.760 0.125 0.314
Bi 0.294 0.527 0.358
Sb 0.761 0.497 0.039
Sb 0.754 0.839 0.652
F 0.744 0.773 0.786
F 0.294 0.591 0.216
F 0.045 0.011 0.940
F 0.516 0.335 0.064
F 0.541 0.998 0.944
F 0.020 0.355 0.058
F 0.993 0.693 0.010
F 0.510 0.671 0.015
F 0.283 0.263 0.844
F 0.774 0.047 0.155
F 0.785 0.636 0.181
F 0.303 0.071 0.558
F 0.110 0.738 0.421
F 0.532 0.923 0.329
F 0.632 0.613 0.404
F 0.075 0.030 0.340
F 0.970 0.365 0.288
F 0.463 0.280 0.275
F 0.284 0.946 0.123
F 0.787 0.961 0.539
F 0.728 0.274 0.461
F 0.250 0.686 0.844
F 0.003 0.331 0.672
F 0.445 0.732 0.605
F 0.503 0.409 0.681
F 0.935 0.641 0.596
F 0.055 0.993 0.714
F 0.578 0.063 0.725
F 0.244 0.387 0.472
F 0.747 0.415 0.889
Ta has 6 F at 1.82–2.16 Å; Bi has 6 F at 1.95–2.18 Å; Sb has 6 F at 1.85–2.03 Å.

The relaxation of TaBiSbF15 on the coarser k-mesh, printed by the script:
step   energy/eV  volume/Å³  force/(eV/Å)  pressure/GPa  cycles
   1  -445.89838    532.296        0.7556          2.83       9
   2  -445.91362     521.72        0.7764         3.277      12
   3  -446.09384    518.838        0.1087         0.008      16
   4  -446.09629    514.683        0.2431        -0.312      22
   5  -446.11354    512.541        0.0672        -0.009      13
   6  -446.10307    506.658        0.1326         0.001      17
   7  -446.12344    510.665        0.0406         0.047      13
   8   -446.1193    511.468        0.0774        -0.104      14
   9  -446.12613    510.837        0.0429        -0.089      13
  10  -446.12709    509.002        0.0806        -0.071      11
  11  -446.12848    509.403        0.0738        -0.061      21
  12  -446.12873     511.21        0.0471        -0.091      17
  13  -446.12689     509.61        0.0554        -0.103      12
  14  -446.12706    507.152        0.0578         0.062      10
  15   -446.1287    507.488        0.0767        -0.004      13
  16  -446.12935    507.885        0.0629         0.036      16
  17  -446.12957    507.295        0.0297         0.023      13

VASP's OSZICAR for TaBiSbF15, on the final 4×3×2 k-mesh:
       N       E                     dE             d eps       ncg     rms          rms(c)
DAV:   1    -0.446119119747E+03   -0.44612E+03   -0.67281E+00 10208   0.279E+01    0.622E+01
DAV:   2    -0.446125397900E+03   -0.62782E-02   -0.52296E-01 10752   0.752E+00    0.418E+01
DAV:   3    -0.446135387681E+03   -0.99898E-02   -0.12985E-01 10688   0.651E+00    0.557E+00
DAV:   4    -0.446130127688E+03    0.52600E-02   -0.38115E-02 10720   0.313E+00    0.563E-01
DAV:   5    -0.446130425365E+03   -0.29768E-03   -0.42857E-03 10736   0.507E-01    0.408E-01
DAV:   6    -0.446130442703E+03   -0.17339E-04   -0.47006E-04 10656   0.215E-01    0.149E-01
DAV:   7    -0.446130364575E+03    0.78128E-04   -0.81151E-05  6448   0.278E-01    0.725E-02
DAV:   8    -0.446130366796E+03   -0.22212E-05   -0.18487E-04  8368   0.104E-01    0.216E-02
DAV:   9    -0.446130367310E+03   -0.51403E-06   -0.11382E-05  4488   0.453E-02
   1 F= -.44613037E+03 E0= -.44613037E+03  d E =-.276306E-59

TaSb3F20, as DFT relaxed it:
C2; a 9.332, b 13.991, c 4.891, α 90.0, β 98.6, γ 90.0
Ta 2b 0.500 0.289 0.500
Sb 2b 0.500 0.706 0.500
Sb 4c 0.261 0.999 0.250
F 4c 0.372 0.900 0.143
F 4c 0.368 0.102 0.149
F 4c 0.355 0.001 0.613
F 4c 0.623 0.206 0.368
F 4c 0.628 0.791 0.371
F 4c 0.124 0.905 0.382
F 4c 0.120 0.095 0.385
F 4c 0.131 0.002 0.922
F 4c 0.611 0.314 0.841
F 4c 0.613 0.691 0.843
Ta has 6 F at 1.83–2.12 Å; Sb has 6 F at 1.85–2.06 Å.

The relaxation of TaSb3F20 on the coarser k-mesh, printed by the script:
step   energy/eV  volume/Å³  force/(eV/Å)  pressure/GPa  cycles
   1   -247.0976    365.803         0.161        -1.732       8
   2  -247.15424    358.534        0.1596        -1.577      13
   3  -247.24378    346.546        0.1482        -1.385      12
   4  -247.31897    334.221        0.1425        -1.063      14
   5  -247.36567     323.22        0.0935        -0.571      12
   6  -247.36187     310.37         0.089         0.531      11
   7  -247.37749    315.727        0.0372         0.059      12

VASP's OSZICAR for TaSb3F20, on the final 5×3×3 k-mesh:
       N       E                     dE             d eps       ncg     rms          rms(c)
DAV:   1    -0.247753779517E+03   -0.24775E+03   -0.46068E+00  7736   0.420E+01    0.490E+01
DAV:   2    -0.247372087948E+03    0.38169E+00   -0.93907E-01  8192   0.253E+01    0.275E+01
DAV:   3    -0.247384002641E+03   -0.11915E-01   -0.23465E-01  8192   0.107E+01    0.393E+00
DAV:   4    -0.247380368496E+03    0.36341E-02   -0.54278E-02  8192   0.432E+00    0.128E+00
DAV:   5    -0.247380233296E+03    0.13520E-03   -0.58137E-03  8152   0.728E-01    0.867E-01
DAV:   6    -0.247380345074E+03   -0.11178E-03   -0.67883E-04  8024   0.485E-01    0.356E-01
DAV:   7    -0.247380240208E+03    0.10487E-03   -0.23534E-04  6944   0.448E-01    0.117E-01
DAV:   8    -0.247380226350E+03    0.13858E-04   -0.21902E-05  3888   0.128E-01    0.312E-02
DAV:   9    -0.247380228708E+03   -0.23582E-05   -0.60054E-05  4840   0.102E-01
   1 F= -.24738023E+03 E0= -.24738023E+03  d E =-.214994E-24

The lowest states of the two searches for TaBi3SbF25, in the potential:
group  atoms  Å³/atom  meV/atom
C2        60    13.84       0.0
P-1       60    13.86       0.3
P1        60    13.85       0.4
P1        60    13.85       0.4
P1        60    13.85       0.4
P1        60    13.85       0.4
P-1       60    14.05      10.0
P1        60    14.05      10.1
P-1       60    14.04      10.1
P1        60    14.05      10.1
P1        60    14.04      10.2
P1        60    14.04      10.2

The lowest of them:
C2; a 23.253, b 14.237, c 5.017, α 90.0, β 91.7, γ 90.0
Ta 4c 0.300 0.646 0.104
Bi 4c 0.101 0.368 0.194
Bi 2a 0.000 0.869 0.000
Bi 4c 0.100 0.645 0.697
Bi 2b 0.000 0.146 0.500
Sb 4c 0.700 0.361 0.395
F 4c 0.655 0.347 0.089
F 4c 0.843 0.169 0.415
F 4c 0.745 0.349 0.703
F 4c 0.255 0.667 0.797
F 4c 0.748 0.256 0.254
F 4c 0.848 0.457 0.974
F 4c 0.349 0.563 0.958
F 4c 0.748 0.446 0.241
F 4c 0.251 0.563 0.254
F 4c 0.152 0.758 0.542
F 4c 0.054 0.350 0.875
F 4c 0.147 0.352 0.517
F 4c 0.151 0.257 0.043
F 4c 0.050 0.257 0.348
F 4c 0.954 0.850 0.679
F 4c 0.147 0.662 0.017
F 4c 0.054 0.664 0.375
F 4c 0.051 0.757 0.847
F 4c 0.652 0.447 0.545
F 4c 0.153 0.560 0.527
F 4c 0.552 0.456 0.833
F 4c 0.048 0.557 0.861
F 4c 0.047 0.163 0.820
F 4c 0.049 0.456 0.361
F 4c 0.052 0.059 0.332
Ta has 6 F at 1.81–2.13 Å; Bi has 6 F at 1.93–2.17 Å; Sb has 6 F at 1.84–2.00 Å.

The lowest states of the two searches for TaBi2SbF20, in the potential:
group  atoms  Å³/atom  meV/atom
C2/m      48    13.98       0.0
P-1       48    13.97       0.1
P1        48    13.96       0.3
P1        48    13.97       0.4
P1        48    13.97       0.4
P1        48    13.96       0.4
P-1       48    13.95       0.4
P1        48    13.96       0.4
P1        48    13.96       0.4
P1        48    13.96       0.4
P1        48    13.98       0.4
P1        48    13.98       0.5

The lowest of them:
C2/m; a 9.529, b 14.272, c 9.979, α 90.0, β 98.5, γ 90.0
Ta 4g 0.500 0.795 0.000
Bi 4i 0.235 0.000 0.627
Bi 4h 0.500 0.790 0.500
Sb 4i 0.753 0.000 0.878
F 8j 0.619 0.907 0.939
F 8j 0.378 0.904 0.557
F 8j 0.862 0.902 0.831
F 4i 0.159 0.000 0.944
F 8j 0.388 0.183 0.835
F 8j 0.620 0.287 0.935
F 8j 0.369 0.704 0.569
F 8j 0.126 0.104 0.681
F 4i 0.633 0.000 0.716
F 4i 0.373 0.000 0.790
F 4i 0.859 0.000 0.558
F 8j 0.612 0.808 0.676
Ta has 6 F at 1.82–2.11 Å; Bi has 6 F at 1.93–2.13 Å; Sb has 6 F at 1.84–1.99 Å.

The lowest states of the two searches for TaBiSbF15, in the potential:
group  atoms  Å³/atom  meV/atom
P1        36    14.79       0.0
P1        36    14.77       0.0
P1        36    14.78       0.0
P1        36    14.78       0.0
P1        36    14.86       0.3
P1        36    14.83       0.4
P1        36    14.84       0.8
P1        36    14.76       0.8
P1        36    14.73       0.8
P1        36    14.71       0.8
P1        36    14.73       0.8
P1        36    14.74       1.0

The lowest of them:
P1; a 5.536, b 7.521, c 13.145, α 102.9, β 92.0, γ 92.6
Ta 0.273 0.862 0.981
Ta 0.280 0.222 0.692
Bi 0.766 0.125 0.313
Bi 0.298 0.520 0.357
Sb 0.758 0.506 0.041
Sb 0.751 0.841 0.648
F 0.741 0.784 0.777
F 0.298 0.574 0.220
F 0.053 0.004 0.937
F 0.523 0.335 0.057
F 0.543 0.979 0.948
F 0.020 0.365 0.045
F 0.982 0.710 0.024
F 0.504 0.682 0.033
F 0.286 0.249 0.835
F 0.775 0.058 0.161
F 0.788 0.620 0.181
F 0.293 0.077 0.559
F 0.113 0.726 0.417
F 0.540 0.927 0.323
F 0.627 0.614 0.402
F 0.072 0.022 0.336
F 0.981 0.358 0.292
F 0.475 0.281 0.281
F 0.279 0.963 0.123
F 0.780 0.957 0.539
F 0.741 0.267 0.454
F 0.248 0.669 0.864
F 0.004 0.336 0.676
F 0.449 0.730 0.602
F 0.497 0.406 0.683
F 0.936 0.648 0.595
F 0.045 0.995 0.707
F 0.574 0.060 0.715
F 0.255 0.387 0.466
F 0.730 0.452 0.897
Ta has 6 F at 1.81–2.15 Å; Bi has 6 F at 1.93–2.15 Å; Sb has 6 F at 1.84–2.00 Å.

The lowest states of the two searches for TaBi2Sb2F25, in the potential:
group  atoms  Å³/atom  meV/atom
C2        60    13.70       0.0
P-1       60    13.70       0.0
P1        60    13.71       0.3
P1        60    13.71       0.4
P1        60    13.72       0.5
P1        60    13.71       0.5
P1        60    13.70       0.5
P1        60    13.70       0.5
P1        60    13.71       0.5
P1        60    13.70       0.6
P1        60    13.70       0.6
P1        60    13.71       0.6

The lowest of them:
C2; a 23.166, b 14.149, c 5.015, α 90.0, β 91.1, γ 90.0
Ta 4c 0.801 0.651 0.099
Bi 4c 0.899 0.156 0.306
Bi 2a 0.000 0.929 0.000
Bi 2b 0.000 0.652 0.500
Sb 4c 0.900 0.434 0.805
Sb 4c 0.299 0.436 0.607
F 4c 0.352 0.637 0.988
F 4c 0.047 0.947 0.319
F 4c 0.945 0.135 0.627
F 4c 0.449 0.542 0.155
F 4c 0.047 0.242 0.857
F 4c 0.051 0.841 0.830
F 4c 0.347 0.541 0.462
F 4c 0.758 0.629 0.790
F 4c 0.945 0.450 0.108
F 4c 0.845 0.629 0.406
F 4c 0.855 0.448 0.499
F 4c 0.852 0.540 0.948
F 4c 0.947 0.738 0.669
F 4c 0.948 0.348 0.649
F 4c 0.850 0.735 0.952
F 4c 0.851 0.349 0.964
F 4c 0.750 0.540 0.249
F 4c 0.344 0.451 0.913
F 4c 0.255 0.447 0.300
F 4c 0.845 0.240 0.475
F 4c 0.349 0.350 0.456
F 4c 0.248 0.735 0.751
F 4c 0.251 0.349 0.762
F 4c 0.954 0.634 0.180
F 4c 0.052 0.539 0.345
Ta has 6 F at 1.81–2.12 Å; Bi has 6 F at 1.93–2.18 Å; Sb has 6 F at 1.84–2.01 Å.

The lowest states of the two searches for Ta2Bi2SbF25, in the potential:
group  atoms  Å³/atom  meV/atom
P-1       60    13.74       0.0
P-1       60    13.74       0.0
P1        60    13.74       0.0
P1        60    13.76       0.2
P1        60    13.77       0.2
P1        60    13.77       0.2
C2        60    13.74       0.2
P1        60    13.75       0.3
P1        60    13.75       0.3
P1        60    13.76       0.3
C2        60    13.76       0.3
P1        60    13.75       0.3

The lowest of them:
P-1; a 5.006, b 13.580, c 13.590, α 63.2, β 88.9, γ 88.8
Ta 2i 0.043 0.738 0.961
Ta 2i 0.752 0.858 0.644
Bi 2i 0.343 0.059 0.839
Bi 2i 0.153 0.663 0.437
Sb 2i 0.455 0.545 0.755
F 2i 0.024 0.090 0.903
F 2i 0.354 0.714 0.897
F 2i 0.664 0.998 0.806
F 2i 0.735 0.805 0.983
F 2i 0.192 0.898 0.900
F 2i 0.900 0.991 0.606
F 2i 0.892 0.605 0.996
F 2i 0.174 0.096 0.699
F 2i 0.192 0.704 0.094
F 1d 0.500 0.000 0.000
F 2i 0.833 0.692 0.502
F 2i 0.476 0.597 0.412
F 1g 0.000 0.500 0.500
F 2i 0.696 0.590 0.207
F 2i 0.677 0.200 0.593
F 2i 0.987 0.697 0.298
F 2i 0.307 0.601 0.604
F 2i 0.512 0.199 0.802
F 2i 0.105 0.203 0.199
F 2i 0.436 0.883 0.704
F 2i 0.760 0.514 0.696
F 2i 0.057 0.794 0.616
F 2i 0.147 0.601 0.789
F 2i 0.597 0.698 0.698
F 2i 0.603 0.894 0.510
F 2i 0.612 0.510 0.889
Ta has 6 F at 1.82–2.11 Å; Bi has 6 F at 1.93–2.18 Å; Sb has 6 F at 1.84–2.00 Å.

The lowest states of the two searches for TaBiSb2F20, in the potential:
group  atoms  Å³/atom  meV/atom
P2/m      48    13.81       0.0
P2/c      48    13.81       0.0
C2        24    13.83       0.1
C2        24    13.82       0.1
P-1       48    13.82       0.1
P-1       48    13.81       0.1
P-1       48    13.82       0.1
P1        48    13.82       0.6
P1        48    13.82       0.6
P1        48    13.82       0.8
P1        48    13.83       0.8
P1        48    13.82       0.9

The lowest of them:
P-1; a 4.999, b 9.501, c 14.108, α 90.0, β 90.0, γ 98.2
Ta 2i 0.000 0.500 0.707
Bi 2i 0.000 0.000 0.212
Sb 2i 0.751 0.256 0.000
Sb 2i 0.764 0.757 0.500
F 2i 0.350 0.637 0.099
F 2i 0.897 0.654 0.000
F 2i 0.350 0.637 0.901
F 2i 0.122 0.879 0.093
F 2i 0.431 0.132 0.000
F 2i 0.874 0.622 0.210
F 2i 0.667 0.393 0.685
F 2i 0.875 0.622 0.790
F 2i 0.878 0.121 0.093
F 2i 0.334 0.607 0.685
F 2i 0.333 0.135 0.600
F 2i 0.883 0.155 0.500
F 2i 0.332 0.135 0.401
F 2i 0.113 0.378 0.593
F 2i 0.444 0.635 0.500
F 2i 0.851 0.132 0.706
F 2i 0.657 0.883 0.191
F 2i 0.851 0.132 0.294
F 2i 0.887 0.622 0.593
F 2i 0.343 0.117 0.191
Ta has 6 F at 1.82–2.10 Å; Bi has 6 F at 1.93–2.17 Å; Sb has 6 F at 1.84–2.00 Å.
